# Excerpts of the DFT runs: Be3V3Cu2IO12

Calculated with VASP (r²SCAN+rVV10).

The nominal charges in Be3V3Cu2IO12 are Be +2, V +5, Cu +2, I -1 and O -2.

VASP, the last line of OSZICAR for every state that had DFT:
polymorph S1, state S1, 42 atoms: 1 F= -.44210503E+03 E0= -.44210503E+03  d E =-.298134E-36  mag=     4.0000
    E0 / atoms = -442.10503 / 42 = -10.52631 eV
polymorph S2, state S2, 42 atoms: 1 F= -.44180097E+03 E0= -.44180097E+03  d E =-.423733E-24  mag=     4.0000
    E0 / atoms = -441.80097 / 42 = -10.51907 eV
polymorph S7, state S7, 42 atoms: 1 F= -.44170788E+03 E0= -.44170788E+03  d E =-.348304E-14  mag=     4.0000
    E0 / atoms = -441.70788 / 42 = -10.51685 eV
polymorph S9, state S9, 42 atoms: 1 F= -.44166800E+03 E0= -.44166800E+03  d E =-.740467E-69  mag=     4.0000
    E0 / atoms = -441.66800 / 42 = -10.51590 eV
polymorph S3, state S3, 42 atoms: 1 F= -.44165167E+03 E0= -.44165167E+03  d E =-.147779E-18  mag=     4.0000
    E0 / atoms = -441.65167 / 42 = -10.51552 eV
polymorph S4, state S4, 42 atoms: 1 F= -.44164572E+03 E0= -.44164572E+03  d E =-.971218E-17  mag=     4.0000
    E0 / atoms = -441.64572 / 42 = -10.51537 eV
polymorph S11, state S10, 42 atoms: 1 F= -.44119494E+03 E0= -.44119494E+03  d E =-.212271E-21  mag=     2.0000
    E0 / atoms = -441.19494 / 42 = -10.50464 eV
polymorph S11, state S11, 42 atoms: 1 F= -.44119258E+03 E0= -.44119258E+03  d E =-.828989E-29  mag=     2.0000
    E0 / atoms = -441.19258 / 42 = -10.50459 eV
polymorph S6, state S6, 42 atoms: 1 F= -.44110605E+03 E0= -.44110605E+03  d E =-.797778E-21  mag=     2.0000
    E0 / atoms = -441.10605 / 42 = -10.50253 eV
polymorph S19, state S19, 42 atoms: 1 F= -.44106087E+03 E0= -.44106087E+03  d E =-.374780E-30  mag=     2.0001
    E0 / atoms = -441.06087 / 42 = -10.50145 eV
polymorph S12, state S12, 42 atoms: 1 F= -.44099672E+03 E0= -.44099672E+03  d E =-.995995E-23  mag=     1.9999
    E0 / atoms = -440.99672 / 42 = -10.49992 eV
The same for the competing phases that are in no reaction up to 1200 K:
V4O9, 52 atoms: 1 F= -.59563015E+03 E0= -.59561576E+03  d E =-.287777E-01  mag=     8.0000
    E0 / atoms = -595.61576 / 52 = -11.45415 eV
O2 (a lone molecule), 2 atoms: 1 F= -.11518322E+02 E0= -.11518322E+02  d E =-.465481E-29  mag=     2.0000
    E0 / atoms = -11.51832 / 2 = -5.75916 eV

VASP's OSZICAR for state S1:
       N       E                     dE             d eps       ncg     rms          rms(c)
DAV:   1     0.645721234421E+04    0.64572E+04   -0.13552E+05  5024   0.186E+03
DAV:   2     0.107653426535E+04   -0.53807E+04   -0.50952E+04  6768   0.102E+03
DAV:   3    -0.348589976619E+03   -0.14251E+04   -0.13229E+04  9210   0.584E+02
DAV:   4    -0.617543861484E+03   -0.26895E+03   -0.25818E+03  9304   0.315E+02
DAV:   5    -0.652644683728E+03   -0.35101E+02   -0.34331E+02  9312   0.105E+02
DAV:   6    -0.657605075604E+03   -0.49604E+01   -0.48608E+01  9304   0.431E+01    0.702E+01
DAV:   7    -0.453318388747E+03    0.20429E+03   -0.12372E+02  8560   0.110E+02    0.494E+01
DAV:   8    -0.442177123230E+03    0.11141E+02   -0.10092E+02  9024   0.823E+01    0.331E+01
DAV:   9    -0.442544221693E+03   -0.36710E+00   -0.17220E+01  7320   0.734E+01    0.318E+01
DAV:  10    -0.441995853611E+03    0.54837E+00   -0.36103E+00  8984   0.173E+01    0.187E+01
DAV:  11    -0.442966705046E+03   -0.97085E+00   -0.37183E+00  9208   0.243E+01    0.114E+01
DAV:  12    -0.442089325565E+03    0.87738E+00   -0.15002E+00  8232   0.233E+01    0.431E+00
DAV:  13    -0.442102986544E+03   -0.13661E-01   -0.22753E-01  8872   0.473E+00    0.274E+00
DAV:  14    -0.442100836519E+03    0.21500E-02   -0.59841E-02  9080   0.247E+00    0.141E+00
DAV:  15    -0.442105429439E+03   -0.45929E-02   -0.37431E-02  9216   0.125E+00    0.489E-01
DAV:  16    -0.442104968152E+03    0.46129E-03   -0.67261E-03  8208   0.741E-01    0.222E-01
DAV:  17    -0.442104844686E+03    0.12347E-03   -0.26553E-03  9104   0.353E-01    0.136E-01
DAV:  18    -0.442104972593E+03   -0.12791E-03   -0.44534E-04  8256   0.170E-01    0.637E-02
DAV:  19    -0.442105022447E+03   -0.49853E-04   -0.83230E-05  6280   0.792E-02    0.615E-02
DAV:  20    -0.442105028716E+03   -0.62696E-05   -0.25268E-05  3832   0.532E-02
   1 F= -.44210503E+03 E0= -.44210503E+03  d E =-.298134E-36  mag=     4.0000

VASP's OUTCAR for state S1, positions and forces, with the atoms in the order Be Be Be Be Be Be O O O O O O O O O O O O O O O O O O O O O O O O V V V V V V Cu Cu Cu Cu I I:
 POSITION                                       TOTAL-FORCE (eV/Angst)
 -----------------------------------------------------------------------------------
      6.04686      0.74763      4.54153         0.004972     -0.001138     -0.010056
      1.78801      7.08724      4.54153        -0.004972      0.001138     -0.010056
      3.91743      3.91743      6.88638         0.000000     -0.000000      0.003153
      0.74763      1.78801      9.15264        -0.001138     -0.004972     -0.010056
      7.08724      6.04686      9.15264         0.001138      0.004972     -0.010056
      3.91743      3.91743      2.27527         0.000000     -0.000000      0.003153
      2.78007      3.25161      3.24877         0.013989     -0.000750      0.004116
      5.05479      4.58326      3.24877        -0.013989      0.000750      0.004116
      0.99290      0.92368      1.26762         0.002226      0.007558     -0.009342
      6.84197      6.91119      1.26762        -0.002226     -0.007558     -0.009342
      2.19606      0.79266      4.49711         0.011415     -0.029029      0.001117
      5.63881      7.04221      4.49711        -0.011415      0.029029      0.001117
      4.76575      1.77138      4.48374         0.013885     -0.007693     -0.003614
      3.06912      6.06349      4.48374        -0.013885      0.007693     -0.003614
      1.15226      0.96534      7.79010        -0.003345      0.001316      0.012734
      6.68260      6.86953      7.79010         0.003345     -0.001316      0.012734
      2.87954      2.93737      6.12282         0.004762     -0.003869     -0.000729
      4.95532      4.89749      6.12282        -0.004762      0.003869     -0.000729
      4.58326      2.78007      7.85988         0.000750      0.013989      0.004116
      3.25161      5.05479      7.85988        -0.000750     -0.013989      0.004116
      0.92368      6.84197      5.87873         0.007558     -0.002226     -0.009342
      6.91119      0.99290      5.87873        -0.007558      0.002226     -0.009342
      7.04221      2.19606      9.10822         0.029029      0.011415      0.001117
      0.79266      5.63881      9.10822        -0.029029     -0.011415      0.001117
      1.77138      3.06912      9.09485        -0.007693     -0.013885     -0.003614
      6.06349      4.76575      9.09485         0.007693      0.013885     -0.003614
      6.86953      1.15226      3.17899        -0.001316     -0.003345      0.012734
      0.96534      6.68260      3.17899         0.001316      0.003345      0.012734
      2.93737      4.95532      1.51171        -0.003869     -0.004762     -0.000729
      4.89749      2.87954      1.51171         0.003869      0.004762     -0.000729
      2.15825      4.70488      9.18709        -0.002170      0.027018     -0.003752
      5.67662      3.12999      9.18709         0.002170     -0.027018     -0.003752
      0.00000      0.00000      2.23467         0.000000     -0.000000      0.005612
      4.70488      5.67662      4.57598         0.027018      0.002170     -0.003752
      3.12999      2.15825      4.57598        -0.027018     -0.002170     -0.003752
      0.00000      0.00000      6.84578         0.000000     -0.000000      0.005612
      2.96708      1.67128      7.71485        -0.004468     -0.001077      0.001004
      4.86778      6.16359      7.71485         0.004468      0.001077      0.001004
      6.16359      2.96708      3.10374         0.001077     -0.004468      0.001004
      1.67128      4.86778      3.10374        -0.001077      0.004468      0.001004
      3.91743      0.00000      0.16151         0.000000     -0.000000      0.008277
      0.00000      3.91743      4.77262         0.000000     -0.000000      0.008277
 -----------------------------------------------------------------------------------
    total drift:                               -0.000001      0.000001      0.017986
